# A search for the first reaction for F1-1: Mg5Zn4O2F14

Its self-consistent runs, the preliminary ones and those for corrections included. Energies and band edges depend on the cutoff and k-points, and different programs and functionals share no zero
| Program | Functional | Cutoff (eV) | Cell | Å³/atom | k-points | Energy (eV) | Pressure (GPa) | Largest force (eV/Å) |
| --- | --- | --- | --- | --- | --- | --- | --- | --- |
| VASP | r2scan+rvv10 (spin) | 500 | Mg2F4 | 10.788 | 20 | −42.61829 |  | 0.0567 |
| VASP | r2scan+rvv10 | 600 | Mg2F4 | 10.663 | 16 | −42.62235 | −0.072 | 0.0026 |
| VASP | r2scan+rvv10 | 600 | Mg2F4 | 10.663 | 63 | −42.62247 | −0.071 | 0.0030 |
| VASP | r2scan+rvv10 (spin) | 500 | Zn2F4 | 11.515 | 15 | −43.90478 |  | 0.0088 |
| VASP | r2scan+rvv10 | 600 | Zn2F4 | 11.451 | 12 | −43.88317 | −0.114 | 0.0015 |
| VASP | r2scan+rvv10 | 600 | Zn2F4 | 11.451 | 42 | −43.88317 | −0.103 | 0.0016 |
| VASP | r2scan+rvv10 (spin) | 500 | Zn2O2 | 11.788 | 21 | −35.15906 |  | 0.0176 |
| VASP | r2scan+rvv10 | 600 | Zn2O2 | 11.757 | 10 | −35.15202 | −0.087 | 0.0009 |
| VASP | r2scan+rvv10 | 600 | Zn2O2 | 11.757 | 48 | −35.15797 | −0.015 | 0.0007 |
| VASP | r2scan+rvv10 (spin) | 500 | N4 | 22.291 | 15 | −36.05273 |  | 0.8849 |
| VASP | r2scan+rvv10 | 600 | N4 | 20.298 | 9 | −36.10098 | 0.019 | 0.0264 |
| VASP | r2scan+rvv10 | 600 | N4 | 20.020 | 9 | −36.10134 | 0.048 | 0.0305 |
| VASP | r2scan+rvv10 | 600 | N4 | 20.020 | 39 | −36.10165 | −0.016 | 0.0299 |
| VASP | r2scan+rvv10 (spin) | 500 | Al2N2 | 10.408 | 21 | −38.05245 |  | 0.0016 |
| VASP | r2scan+rvv10 | 600 | Al2N2 | 10.348 | 15 | −38.04971 | 0.057 | 0.0006 |
| VASP | r2scan+rvv10 | 600 | Al2N2 | 10.348 | 56 | −38.05494 | 0.065 | 0.0033 |
| VASP | r2scan+rvv10 (spin) | 500 | Al1N1 | 10.434 | 16 | −18.97749 |  | 0.0000 |
| VASP | r2scan+rvv10 | 600 | Al1N1 | 10.376 | 10 | −18.97318 | 0.041 | 0.0000 |
| VASP | r2scan+rvv10 | 600 | Al1N1 | 10.376 | 47 | −18.97982 | 0.050 | 0.0000 |
| VASP | r2scan+rvv10 (spin) | 500 | Al2N2 | 9.799 | 21 | −37.62397 |  | 0.0000 |
| VASP | r2scan+rvv10 | 600 | Al2N2 | 9.641 | 15 | −37.63010 | 0.262 | 0.0000 |
| VASP | r2scan+rvv10 | 600 | Al2N2 | 9.641 | 48 | −37.63108 | 0.267 | 0.0000 |
| VASP | r2scan+rvv10 (spin) | 500 | Al2F6 | 10.828 | 13 | −61.48663 |  | 0.0070 |
| VASP | r2scan+rvv10 | 600 | Al2F6 | 10.349 | 10 | −61.48807 | 0.080 | 0.0012 |
| VASP | r2scan+rvv10 | 600 | Al2F6 | 10.349 | 40 | −61.48836 | 0.125 | 0.0000 |
| VASP | r2scan+rvv10 (spin) | 500 | Zn24N16 | 11.425 | 4 | −350.09429 |  | 0.0650 |
| VASP | r2scan+rvv10 | 600 | Zn24N16 | 11.389 | 4 | −350.11489 | 0.025 | 0.0089 |
| VASP | r2scan+rvv10 | 600 | Zn24N16 | 11.389 | 8 | −350.13099 | 0.006 | 0.0090 |
| VASP | r2scan+rvv10 (spin) | 500 | Zn6N2F6 | 12.399 | 10 | −109.88556 |  | 0.1358 |
| VASP | r2scan+rvv10 | 600 | Zn6N2F6 | 12.222 | 6 | −109.86881 | 0.016 | 0.0133 |
| VASP | r2scan+rvv10 | 600 | Zn6N2F6 | 12.222 | 24 | −109.87040 | −0.069 | 0.0124 |
| VASP | r2scan+rvv10 (spin) | 500 | Mg2F4 | 10.794 | 15 | −42.63151 |  | 0.0286 |
| VASP | r2scan+rvv10 | 600 | Mg2F4 | 10.663 | 12 | −42.62252 | −0.068 | 0.0003 |
| VASP | r2scan+rvv10 | 600 | Mg2F4 | 10.663 | 42 | −42.62253 | −0.066 | 0.0005 |
| VASP | r2scan+rvv10 (spin) | 500 | Al4Zn2O8 | 9.410 | 8 | −131.18858 |  | 0.1236 |
| VASP | r2scan+rvv10 | 600 | Al4Zn2O8 | 9.356 | 4 | −131.17657 | 0.178 | 0.0061 |
| VASP | r2scan+rvv10 | 600 | Al4Zn2O8 | 9.356 | 16 | −131.18080 | 0.025 | 0.0054 |
| VASP | r2scan+rvv10 (spin) | 500 | Zn8N4F4 | 12.951 | 12 | −131.54613 |  | 0.1166 |
| VASP | r2scan+rvv10 | 600 | Zn8N4F4 | 12.713 | 8 | −131.55518 | 0.021 | 0.0217 |
| VASP | r2scan+rvv10 | 600 | Zn8N4F4 | 12.713 | 30 | −131.57055 | 0.141 | 0.0152 |
